# HSE06 under pressure for S473: Mn2Si3S9O

Its self-consistent runs, the preliminary ones and those for corrections included. Energies and band edges depend on the cutoff and k-points, and different programs and functionals share no zero. A gap that is reported also takes in k-points off these meshes
| Program | Functional | Cutoff (eV) | Cell | Å³/atom | k-points | Energy (eV) | Band edges on its mesh (eV) | Pressure (GPa) | Largest force (eV/Å) |
| --- | --- | --- | --- | --- | --- | --- | --- | --- | --- |
| Our DFT code | r2scan+rvv10 (spin) | 500 | Mn2Si3O1S9 | 20.716 | 43 | −18448.57626 |  | −0.019 | 0.0022 |
| Our DFT code | r2scan+rvv10 (spin) | 500 | Mn2Si3O1S9 | 20.925 | 43 | −18448.56825 |  | −0.364 | 0.0020 |
| Our DFT code | r2scan+rvv10 (spin) | 500 | Mn2Si3O1S9 | 20.925 | 43 | −18448.57548 |  | −0.168 | 0.0006 |
| Our DFT code | r2scan+rvv10 (spin) | 500 | Mn2Si3O1S9 | 20.925 | 43 | −18448.55936 |  | −0.564 | 0.0009 |
| Our DFT code | r2scan+rvv10 (spin) | 500 | Mn2Si3O1S9 | 20.716 | 43 | −18448.57606 |  | −0.027 | 0.0006 |
| Our DFT code | r2scan+rvv10 (spin) | 500 | Mn2Si3O1S9 | 20.510 | 43 | −18448.57291 |  | 0.211 | 0.0017 |
| Our DFT code | r2scan+rvv10 (spin) | 500 | Mn2Si3O1S9 | 20.925 | 43 | −18448.57528 |  | −0.230 | 0.0013 |
| Our DFT code | r2scan+rvv10 (spin) | 500 | Mn2Si3O1S9 | 20.510 | 43 | −18448.57292 |  | 0.214 | 0.0017 |
| Our DFT code | r2scan+rvv10 (spin) | 500 | Mn2Si3O1S9 | 20.925 | 43 | −18448.57527 |  | −0.233 | 0.0013 |
| Our DFT code | hse06 (spin) | 500 | Mn2Si3O1S9 | 20.716 | 13 | −18405.15717 | 5.3258 5.8188 |  |  |
| Our DFT code | pbe (U, spin) | 500 | Mn2Si3O1S9 | 20.716 | 6 | −18396.31617 |  | 4.242 | 0.8679 |
| Our DFT code | pbe (U, spin) | 420 | Mn2Si3O1S9 | 20.716 | 6 | −18396.30451 |  |  |  |
| Our DFT code | pbe (U, spin) | 500 | Mn2Si3O1S9 | 20.716 | 6 | −18396.31617 |  | 4.242 | 0.8678 |
| Our DFT code | hse06 (U for its start only, spin) | 500 | Mn2Si3O1S9 | 20.716 | 13 | −18405.15717 | 5.3255 5.8187 |  |  |
| Our DFT code | r2scan+rvv10 (spin) | 500 | Mn2Si3O1S9 | 20.510 | 43 | −18448.57292 |  |  |  |
| Our DFT code | r2scan+rvv10 (spin) | 500 | Mn2Si3O1S9 | 20.716 | 43 | −18448.57626 |  |  |  |
| Our DFT code | r2scan+rvv10 (spin) | 500 | Mn2Si3O1S9 | 20.925 | 43 | −18448.57527 |  |  |  |
| Our DFT code | hse06 (spin) | 500 | Mn2Si3O1S9 | 20.510 | 13 | −18405.11972 | 5.4384 5.9435 |  |  |
| Our DFT code | hse06 (spin) | 500 | Mn2Si3O1S9 | 20.716 | 13 | −18405.15387 | 5.3215 5.8306 |  |  |
| Our DFT code | hse06 (spin) | 500 | Mn2Si3O1S9 | 20.925 | 13 | −18405.18378 | 5.2053 5.7189 |  |  |
